# A search under pressure: LiAgH2O2

DFT here is VASP in r²SCAN+rVV10.

S2 at 5 GPa, as DFT relaxed it:
P21/c; a 7.040, b 5.714, c 5.342, α 90.0, β 108.5, γ 90.0
Li 4e 0.890 0.662 0.526
Ag 4e 0.481 0.616 0.739
H 4e 0.826 0.443 0.133
H 4e 0.811 0.085 0.291
O 4e 0.210 0.084 0.693
O 4e 0.828 0.115 0.806
Li has 4 O at 1.85–1.94 Å; Ag has 2 O at 2.10–2.11 Å; H has 1 O at 0.97–0.99 Å.

VASP's OSZICAR for S2 at 5 GPa, and the stress from its OUTCAR, to which the script adds a correction for the finite basis (the Pulay stress):
       N       E                     dE             d eps       ncg     rms          rms(c)
DAV:   1    -0.192411465559E+03   -0.19241E+03   -0.28256E+00  8608   0.133E+01    0.246E+00
DAV:   2    -0.192383231007E+03    0.28235E-01   -0.16645E-01 11336   0.352E+00    0.144E+00
DAV:   3    -0.192378797655E+03    0.44334E-02   -0.25796E-02 10760   0.944E-01    0.494E-01
DAV:   4    -0.192378230531E+03    0.56712E-03   -0.66243E-03 10504   0.781E-01    0.164E-01
DAV:   5    -0.192377917849E+03    0.31268E-03   -0.75947E-04 10320   0.253E-01    0.558E-02
DAV:   6    -0.192377985873E+03   -0.68025E-04   -0.23089E-04  9680   0.938E-02    0.256E-02
DAV:   7    -0.192377971430E+03    0.14443E-04   -0.11325E-05  6400   0.537E-02    0.115E-02
DAV:   8    -0.192377969804E+03    0.16265E-05   -0.19858E-05  5992   0.274E-02
   1 F= -.19237797E+03 E0= -.19237797E+03  d E =-.703263E-81
  in kB      40.63911    40.62260    43.48640     0.00000     0.00000     0.27975
  external pressure =       41.58 kB  Pullay stress =        0.00 kB

S10 at 5 GPa, as DFT relaxed it:
P-1; a 5.356, b 5.708, c 6.833, α 77.5, β 85.7, γ 89.9
Li 2i 0.413 0.311 0.604
Li 2i 0.086 0.866 0.393
Ag 2i 0.005 0.246 0.014
Ag 1e 0.500 0.500 0.000
Ag 1d 0.500 0.000 0.000
H 2i 0.608 0.861 0.682
H 2i 0.273 0.901 0.674
H 2i 0.891 0.462 0.314
H 2i 0.228 0.497 0.317
O 2i 0.400 0.441 0.316
O 2i 0.917 0.636 0.295
O 2i 0.101 0.844 0.677
O 2i 0.581 0.028 0.695
Li has 4 O at 1.86–1.95 Å; Ag has 2 O at 2.07–2.14 Å; H has 1 O at 0.98–0.99 Å.

VASP's OSZICAR for S10 at 5 GPa, and the stress from its OUTCAR, to which the script adds a correction for the finite basis (the Pulay stress):
       N       E                     dE             d eps       ncg     rms          rms(c)
DAV:   1    -0.192392281140E+03   -0.19239E+03   -0.28685E+00 11038   0.142E+01    0.254E+00
DAV:   2    -0.192351379911E+03    0.40901E-01   -0.19880E-01 14080   0.527E+00    0.144E+00
DAV:   3    -0.192347992663E+03    0.33872E-02   -0.30500E-02 12954   0.128E+00    0.622E-01
DAV:   4    -0.192347150085E+03    0.84258E-03   -0.34438E-03 13240   0.600E-01    0.197E-01
DAV:   5    -0.192347099003E+03    0.51082E-04   -0.44761E-04 13904   0.173E-01    0.567E-02
DAV:   6    -0.192347124283E+03   -0.25280E-04   -0.55760E-05 12176   0.705E-02    0.211E-02
DAV:   7    -0.192347135694E+03   -0.11411E-04   -0.56042E-06  6568   0.413E-02    0.282E-03
DAV:   8    -0.192347138307E+03   -0.26126E-05   -0.27848E-06  6048   0.152E-02
   1 F= -.19234714E+03 E0= -.19234714E+03  d E =-.814903E-40
  in kB      43.22312    42.75359    43.66254    -0.04076    -0.11720     0.00080
  external pressure =       43.21 kB  Pullay stress =        0.00 kB

S49 at 5 GPa, as DFT relaxed it:
C2/c; a 13.998, b 5.705, c 5.373, α 90.0, β 108.2, γ 90.0
Li 8f 0.698 0.409 0.035
Ag 4e 0.000 0.367 0.250
Ag 4e 0.000 0.867 0.250
H 8f 0.660 0.194 0.642
H 8f 0.660 0.837 0.806
O 8f 0.846 0.834 0.178
O 8f 0.658 0.861 0.312
Li has 4 O at 1.84–1.95 Å; Ag has 2 O at 2.07–2.13 Å; H has 1 O at 0.97–0.99 Å.

VASP's OSZICAR for S49 at 5 GPa, and the stress from its OUTCAR, to which the script adds a correction for the finite basis (the Pulay stress):
       N       E                     dE             d eps       ncg     rms          rms(c)
DAV:   1    -0.192294130753E+03   -0.19229E+03   -0.28879E+00 13548   0.146E+01    0.259E+00
DAV:   2    -0.192245999581E+03    0.48131E-01   -0.21408E-01 16752   0.598E+00    0.144E+00
DAV:   3    -0.192243206767E+03    0.27928E-02   -0.37053E-02 15610   0.162E+00    0.671E-01
DAV:   4    -0.192242174383E+03    0.10324E-02   -0.37676E-03 16160   0.721E-01    0.234E-01
DAV:   5    -0.192242048309E+03    0.12607E-03   -0.71915E-04 17104   0.257E-01    0.635E-02
DAV:   6    -0.192242059362E+03   -0.11052E-04   -0.79162E-05 15208   0.861E-02    0.286E-02
DAV:   7    -0.192242072729E+03   -0.13367E-04   -0.72448E-06  8544   0.355E-02    0.347E-03
DAV:   8    -0.192242077058E+03   -0.43293E-05   -0.39540E-06  7344   0.218E-02
   1 F= -.19224208E+03 E0= -.19224208E+03  d E =-.231321E-12
  in kB      43.83037    43.02035    43.19804    -0.00000    -0.00000     0.17993
  external pressure =       43.35 kB  Pullay stress =        0.00 kB

Ag3O at 5 GPa, as DFT relaxed it:
P-31m; a 5.197, b 5.197, c 4.937, α 90.0, β 90.0, γ 120.0
Ag 6k 0.688 0.688 0.219
O 2d 0.667 0.333 0.500
Ag has 2 O at 2.26 Å; Ag–Ag contacts of 2.70 Å.

VASP's OSZICAR for Ag3O at 5 GPa, and the stress from its OUTCAR, to which the script adds a correction for the finite basis (the Pulay stress):
       N       E                     dE             d eps       ncg     rms          rms(c)
DAV:   1    -0.125394453246E+03   -0.12539E+03   -0.26149E+00 11356   0.137E+01    0.270E+00
DAV:   2    -0.125233486266E+03    0.16097E+00   -0.65084E-01 14712   0.105E+01    0.128E+00
DAV:   3    -0.125225337171E+03    0.81491E-02   -0.65108E-02 12708   0.358E+00    0.689E-01
DAV:   4    -0.125222723638E+03    0.26135E-02   -0.11814E-02 12760   0.732E-01    0.232E-01
DAV:   5    -0.125222380761E+03    0.34288E-03   -0.14723E-03 12568   0.538E-01    0.710E-02
DAV:   6    -0.125222305320E+03    0.75441E-04   -0.26877E-04 13856   0.233E-01    0.195E-02
DAV:   7    -0.125222324640E+03   -0.19320E-04   -0.30475E-05 10428   0.534E-02    0.912E-03
DAV:   8    -0.125222327249E+03   -0.26091E-05   -0.18027E-06  5400   0.208E-02    0.221E-03
DAV:   9    -0.125222327398E+03   -0.14894E-06   -0.21535E-06  5060   0.107E-02
   1 F= -.12522233E+03 E0= -.12521921E+03  d E =-.622976E-02
  in kB      39.54704    39.54704    40.05223     0.00000     0.00000     0.00000
  external pressure =       39.72 kB  Pullay stress =        0.00 kB

AgO at 5 GPa, as DFT relaxed it:
P21/c; a 5.711, b 3.353, c 5.466, α 90.0, β 106.6, γ 90.0
Ag 2d 0.500 0.500 0.000
Ag 2a 0.000 0.500 0.500
O 4e 0.214 0.142 0.773
Ag has 2 or 4 O at 2.03–2.12 Å.

VASP's OSZICAR for AgO at 5 GPa, and the stress from its OUTCAR, to which the script adds a correction for the finite basis (the Pulay stress):
       N       E                     dE             d eps       ncg     rms          rms(c)
DAV:   1    -0.996873372319E+02   -0.99687E+02   -0.23679E+00  8040   0.246E+01    0.236E+00
DAV:   2    -0.996289627633E+02    0.58374E-01   -0.81060E-01  9080   0.186E+01    0.158E+00
DAV:   3    -0.995988521327E+02    0.30111E-01   -0.10289E-01  8480   0.735E+00    0.680E-01
DAV:   4    -0.995990410114E+02   -0.18888E-03   -0.25735E-02  9192   0.183E+00    0.304E-01
DAV:   5    -0.995983209027E+02    0.72011E-03   -0.41260E-03  8304   0.126E+00    0.137E-01
DAV:   6    -0.995982826305E+02    0.38272E-04   -0.62897E-04  8408   0.264E-01    0.358E-02
DAV:   7    -0.995982740726E+02    0.85578E-05   -0.10186E-04  8408   0.162E-01    0.186E-02
DAV:   8    -0.995982819282E+02   -0.78556E-05   -0.16251E-05  7184   0.594E-02    0.618E-03
DAV:   9    -0.995982824214E+02   -0.49316E-06   -0.19700E-06  4000   0.178E-02
   1 F= -.99598282E+02 E0= -.99597873E+02  d E =-.818642E-03
  in kB      41.19781    41.31643    42.22094     0.00000     0.00000    -0.37523
  external pressure =       41.58 kB  Pullay stress =        0.00 kB

LiHO at 5 GPa, as DFT relaxed it:
P42/mbc; a 5.802, b 5.802, c 4.978, α 90.0, β 90.0, γ 90.0
Li 4b 0.000 0.000 0.750
Li 4d 0.500 0.000 0.250
H 8h 0.754 0.291 0.000
O 8h 0.749 0.458 0.000
Li has 4 O at 1.92–1.93 Å; H has 1 O at 0.97 Å.

VASP's OSZICAR for LiHO at 5 GPa, and the stress from its OUTCAR, to which the script adds a correction for the finite basis (the Pulay stress):
       N       E                     dE             d eps       ncg     rms          rms(c)
DAV:   1    -0.145770990208E+03   -0.14577E+03   -0.28586E+00  3224   0.165E+01    0.271E+00
DAV:   2    -0.145756897300E+03    0.14093E-01   -0.84734E-02  3816   0.232E+00    0.157E+00
DAV:   3    -0.145755634992E+03    0.12623E-02   -0.51874E-03  3656   0.447E-01    0.764E-01
DAV:   4    -0.145754696233E+03    0.93876E-03   -0.11540E-03  3152   0.219E-01    0.976E-02
DAV:   5    -0.145754837203E+03   -0.14097E-03   -0.75684E-05  3576   0.691E-02    0.533E-02
DAV:   6    -0.145754822152E+03    0.15052E-04   -0.80450E-06  2496   0.249E-02    0.493E-03
DAV:   7    -0.145754824706E+03   -0.25541E-05   -0.16377E-06  1872   0.144E-02
   1 F= -.14575482E+03 E0= -.14575482E+03  d E =-.178204E-33
  in kB      45.13798    45.13798    46.62612    -0.00000     0.00000     0.00000
  external pressure =       45.63 kB  Pullay stress =        0.00 kB

LiH3O2 at 5 GPa, as DFT relaxed it:
P21/c; a 5.805, b 5.425, c 5.269, α 90.0, β 112.3, γ 90.0
Li 4e 0.171 0.643 0.971
H 4e 0.476 0.912 0.259
H 4e 0.236 0.055 0.910
H 4e 0.240 0.195 0.233
O 4e 0.704 0.425 0.302
O 4e 0.812 0.624 0.781
Li has 4 O at 1.88–1.94 Å; H has 1 O at 0.97–1.02 Å.

VASP's OSZICAR for LiH3O2 at 5 GPa, and the stress from its OUTCAR, to which the script adds a correction for the finite basis (the Pulay stress):
       N       E                     dE             d eps       ncg     rms          rms(c)
DAV:   1    -0.136324996651E+03   -0.13632E+03   -0.20322E+00  4736   0.150E+01    0.209E+00
DAV:   2    -0.136319829965E+03    0.51667E-02   -0.70060E-02  6568   0.225E+00    0.126E+00
DAV:   3    -0.136320270017E+03   -0.44005E-03   -0.68640E-03  7016   0.564E-01    0.535E-01
DAV:   4    -0.136320358627E+03   -0.88610E-04   -0.10498E-03  7096   0.311E-01    0.448E-02
DAV:   5    -0.136320318816E+03    0.39811E-04   -0.84375E-05  6832   0.111E-01    0.197E-02
DAV:   6    -0.136320317700E+03    0.11159E-05   -0.29162E-05  5776   0.330E-02
   1 F= -.13632032E+03 E0= -.13632032E+03  d E =-.827158E-11
  in kB      45.38494    44.13594    43.93110     0.00000     0.00000    -0.37066
  external pressure =       44.48 kB  Pullay stress =        0.00 kB
